# A search for the first reaction for S1: Cs2SrRhCl7

Its self-consistent runs, the preliminary ones and those for corrections included. Energies and band edges depend on the cutoff and k-points, and different programs and functionals share no zero
| Program | Functional | Cutoff (eV) | Cell | Å³/atom | k-points | Energy (eV) | Pressure (GPa) | Largest force (eV/Å) |
| --- | --- | --- | --- | --- | --- | --- | --- | --- |
| VASP | r2scan+rvv10 (spin) | 500 | Cs6Rh4Cl18 | 29.242 | 3 | −397.19080 |  | 0.3957 |
| VASP | r2scan+rvv10 | 600 | Cs6Rh4Cl18 | 27.914 | 3 | −397.41655 | 0.009 | 0.0107 |
| VASP | r2scan+rvv10 | 600 | Cs6Rh4Cl18 | 27.914 | 10 | −397.41711 | 0.053 | 0.0110 |
| VASP | r2scan+rvv10 (spin) | 500 | Sr8Cs4Cl20 | 29.747 | 5 | −465.35392 |  | 0.0414 |
| VASP | r2scan+rvv10 | 600 | Sr8Cs4Cl20 | 28.901 | 3 | −465.44732 | 0.005 | 0.0069 |
| VASP | r2scan+rvv10 | 600 | Sr8Cs4Cl20 | 28.901 | 11 | −465.45145 | 0.061 | 0.0065 |
| VASP | r2scan+rvv10 (spin) | 500 | H8Rh3 | 6.637 | 8 | −96.27756 |  | 0.0682 |
| VASP | r2scan+rvv10 (spin) | 600 | H8Rh3 | 6.672 | 10 | −96.45167 | 0.026 | 0.0083 |
| VASP | r2scan+rvv10 (spin) | 600 | H8Rh3 | 6.672 | 10 | −96.45166 | 0.028 | 0.0083 |
| VASP | r2scan+rvv10 | 600 | H8Rh3 | 6.672 | 40 | −96.45610 | −0.114 | 0.0217 |
